# Excerpts of the magnetic runs: CuBPbBr7 (part 3 of 5)

These runs are our DFT code's, and start from VASP's structure. Unless another functional is named they are based on r²SCAN, with a Hubbard U where the polymorph has one.

The nominal charges in CuBPbBr7 are Cu +2, B +3, Pb +2 and Br -1.

Peaks in that Monte Carlo, polymorph S2
spins  peak of m's variance (K)  maximum of smoothed C (K)  its height (k_B a spin)
576    3.08                      18.4                       1.23
1152   2.91                      5.83                       1.16
4608   5.79                      11.1                       1.32
peak of m's variance for 8 sets of couplings drawn from the fit's errors, each cooled through half as many temperatures, 576 spins (K): 6.97, 8.84, 4.33, 9.82, 5.7, 7.33, 4.2, 7.22
their standard deviation (K): 1.99
m at the lowest temperature (2 K), from the smallest cell to the largest: 0.607, 0.702, 0.882
the largest cell's strongest wavevector at the 13 temperatures below the peak: 0.375 0.417 0.5 at 13
its highest m there: 0.882

Our DFT code, high-frequency dielectric tensor by linear response in HSE06, polymorph S2, and the hybrid's share of exact exchange
  4.232    0.013    0.015
  0.013    3.576    0.087
  0.015    0.087    3.123
3 / trace = 3 / 10.931 = 0.274
Our DFT code warned that the k-mesh looks too coarse for this response.

On the structure relaxed in r2SCAN+EpsX+D4, polymorph S2 (120 atoms, P-1, 30.236 Å³ an atom). The gaps are between the points of a coarse k-mesh, and so are upper limits
method and order                E (eV)         gap (eV)  net moment (μB)  moments (μB)
r2SCAN+EpsX+D4, lowest order    -459088.73279  3.798     0.0              Cu |m| 0.62 to 0.63 Br |m| 0.00 to 0.14
r2SCAN+EpsX+D4, parallel spins  -459088.7468   3.337     12.0             Cu |m| 0.62 to 0.63 Br |m| 0.00 to 0.14
HSE06+D4, lowest order          -458326.26926  2.311     0.0              Cu |m| 0.55 to 0.56 Br |m| 0.00 to 0.16

The lowest order's own cell after that relaxation, and its moments over 0.3 μB, polymorph S2
a =   3.5096   8.5296   0.0120  (Å; length 9.223)
b = -10.3939   8.5185   0.0163  (Å; length 13.439)
c =  -0.7898  -4.2724  30.5990  (Å; length 30.906)
element  fractional position   moment (μB)
Cu       0.9557 0.0420 0.1684  +0.62
Cu       0.7044 0.2927 0.1643  -0.62
Cu       0.9167 0.0794 0.4994  +0.62
Cu       0.6662 0.3299 0.4993  -0.63
Cu       0.4941 0.5047 0.8334  -0.63
Cu       0.7436 0.2552 0.8333  -0.62
Cu       0.4557 0.5420 0.1684  -0.62
Cu       0.2044 0.7927 0.1643  +0.62
Cu       0.4167 0.5794 0.4994  -0.62
Cu       0.1662 0.8299 0.4993  +0.63
Cu       0.9941 0.0047 0.8334  +0.63
Cu       0.2436 0.7552 0.8333  +0.62

Starting structure, polymorph S3, as r²SCAN+rVV10 relaxed it
atoms  volume (Å³ an atom)
20     28.648

Our DFT code, linear response in r²SCAN+U, polymorph S3, in a first state, with U in = Cu 4.0 eV, cell repeated 2×1×1
Crystal: 40 atoms, lattice volume = 1145.917 Å³
Cu (atom 2 and its equivalents): n₀ = 9.5631, χ₀ = -0.1292 eV⁻¹, χ = -0.0867 eV⁻¹, U = 3.801 eV

Our DFT code, linear response in r²SCAN+U, polymorph S3, in the lowest state of the search below, with U in = Cu 3.8 eV, cell repeated 2×1×1
Crystal: 40 atoms, lattice volume = 1145.917 Å³
Cu (atom 2 and its equivalents): n₀ = 9.5605, χ₀ = -0.1296 eV⁻¹, χ = -0.0870 eV⁻¹, U = 3.781 eV

U by element, polymorph S3. The U used comes from the state before the last search, as the mean over that element's sites, and the last column is how far it moves when recalculated in that search's lowest state
element  U used (eV)  from             change (eV)
Cu       3.8          linear response  -0.02

Occupation-matrix control in r²SCAN+U, polymorph S3, Cu with 9 electrons: 5 of 5 starts converged, and the lowest 5 end within 1 meV an ion of each other
above lowest (eV an ion)  gap (eV)  moments (μB)
0.0000                    0.94      Cu +0.45,+0.45 Br |m| 0.00 to 0.21

Our DFT code, U-ramping in r²SCAN+U, polymorph S3 (some columns)
ramp step   1: up U = 0.0000 eV  F+E_penalty+E_count = -76530.27422276 eV  (n_scf = 24, accepted)
ramp step   2: up U = 0.2500 eV  F+E_penalty+E_count = -76530.20228967 eV  (n_scf = 9, accepted)
ramp step   3: up U = 0.5000 eV  F+E_penalty+E_count = -76530.13061712 eV  (n_scf = 9, accepted)
ramp step   4: up U = 1.0000 eV  F+E_penalty+E_count = -76529.98803155 eV  (n_scf = 11, accepted)
ramp step   5: up U = 1.5000 eV  F+E_penalty+E_count = -76529.84642984 eV  (n_scf = 9, accepted)
ramp step   6: up U = 2.2500 eV  F+E_penalty+E_count = -76529.63582305 eV  (n_scf = 11, accepted)
ramp step   7: up U = 3.0000 eV  F+E_penalty+E_count = -76529.42735102 eV  (n_scf = 11, accepted)
ramp step   8: up U = 3.7500 eV  F+E_penalty+E_count = -76529.22105482 eV  (n_scf = 11, accepted)
ramp step   9: up U = 3.8000 eV  F+E_penalty+E_count = -76529.20738160 eV  (n_scf = 8, accepted)

The routes to the ground state at that U, polymorph S3. Each is named for its start, which the run is free to leave. The fillings tried have the nominal charge's count of electrons, or one within an electron of it. Where none of them beat the state that the search began with, an element's lowest filling is that state's
route                          E (eV)        gap (eV)  moments (μB)
lowest of all                  -76529.20738  0.937     Cu +0.45,+0.45 Br |m| 0.00 to 0.21
each element's lowest filling  -76529.20738  0.938     Cu +0.45,+0.45 Br |m| 0.00 to 0.21
Our code's search              -76529.20738  0.937     Cu +0.45,+0.45 Br |m| 0.00 to 0.21
U-ramping                      -76529.20738  0.937     Cu +0.45,+0.45 Br |m| 0.00 to 0.21

The state that goes on, after relaxation of the cell and atoms in r²SCAN+U+D4, polymorph S3
state      atoms  volume (Å³ an atom)  space group  E (eV)        gap (eV)  moments (μB)
filling 1  20     29.187               P-1          -76531.17053  0.962     Cu +0.45,+0.45 Br |m| 0.00 to 0.21

The primitive cell to which the supercells and wavevectors below refer, and its spins, polymorph S3
a =   6.4755   0.0005   0.0060  (Å; length 6.475)
b =  -3.1662   9.1485  -0.0198  (Å; length 9.681)
c =  -2.2616  -2.4624   9.8558  (Å; length 10.407)
element  fractional position   moment (μB)
Cu       0.5397 0.0172 0.3388  +0.45
Cu       0.4613 0.9833 0.6603  +0.45

Collinear spin orders in r²SCAN+U, polymorph S3: the lowest 14 of 18, each against parallel spins in its own supercell (rows of the matrix on the primitive cell)
supercell    spins     above parallel (meV a primitive cell)  gap (eV)
101/011/002  uddu      -6.129                                 1.12
101/010/002  uudd      -6.093                                 1.12
110/020/001  uddu      -4.714                                 1.06
200/010/001  uudd      -4.613                                 1.06
100/010/002  uudd      -3.254                                 1.06
100/011/002  uddu      -3.189                                 1.06
103/010/004  uududdud  7.383                                  1.04
103/010/004  uuuddddu  12.682                                 0.96
101/011/003  uuuudd    14.460                                 0.95
101/011/003  uuuddu    15.919                                 0.97
100/010/001  ud        20.445                                 1.04
100/020/001  uudd      20.467                                 1.04
100/010/002  uddu      22.078                                 1.01
100/011/002  uudd      22.107                                 1.01

The order that is called the lowest from here on, polymorph S3
uddu in 101/011/002

Heisenberg fit, E = −Σ J s·s′ over pairs of unit spins within 9.5 Å, polymorph S3: 18 orders, rms energy 17.075 meV, rms miss of an order that is left out 0.713 meV
pair   distance (Å)  pairs a cell  J (meV)  error (meV)
Cu–Cu  3.54–3.54     1             13.380   0.155
Cu–Cu  6.32–6.32     1             -0.248   0.212
Cu–Cu  6.48–6.48     2             0.025    0.077
Cu–Cu  6.92–6.92     1             -0.838   0.145
Cu–Cu  8.31–8.31     1             -1.788   0.207
Cu–Cu  8.67–8.67     1             -0.483   0.147
Cu–Cu  8.91–8.92     1             -0.045   0.147

Our DFT code, HSE06, polymorph S3, the lowest order, run in supercell 101/011/002
Crystal: 40 atoms, lattice volume = 1167.482 Å³
Magnetization: 0.0000 μB (170.0000 up, 170.0000 down)
Absolute magnetization: 4.4816 μB (∫|ρ↑−ρ↓|, with the PAW one-centre terms)
E sigma→0 (E₀):  -152765.878772 eV

Our DFT code, HSE06, polymorph S3, a rival (uu in 100/010/001), run in supercell 101/011/002
Crystal: 40 atoms, lattice volume = 1167.482 Å³
Magnetization: 4.0000 μB (172.0000 up, 168.0000 down)
Absolute magnetization: 4.5290 μB (∫|ρ↑−ρ↓|, with the PAW one-centre terms)
E sigma→0 (E₀):  -152765.872304 eV

That rival above the lowest order, polymorph S3. It is the closest among the orders that fit one supercell with the lowest, kept their moments before the hybrid and differ from it in the fitted pairs' alignments. The hybrid's difference is rounded to a hundredth of a meV
functional  meV a primitive cell
r²SCAN+U    6.129
HSE06       3.230
other orders that lie below that rival in r²SCAN+U and weren't run in HSE06: 5, the nearest within 0.037 meV of the lowest

Classical Monte Carlo on the fitted couplings, without anisotropy, polymorph S3. The order parameter m is the root of the spins' share in their strongest wavevector, and the other columns are the largest cell's. χ is from the net moment's mean square with nothing subtracted, so in a cell with a net moment it grows with the cell
T (K)  m, 384 spins  m, 1536 spins  m, 4320 spins  C (k_B a spin)  χ (μB/T a spin)  net moment / saturation  wavevector
2.29   0.825         0.868          0.843          1.09            0.00159          0.004                    0.5 0 0.5
3.04   0.807         0.827          0.795          1.06            0.0014           0.004                    0.5 0 0.5
4.04   0.718         0.727          0.731          1.24            0.00155          0.005                    0.5 0 0.5
5      0.681         0.678          0.660          1.24            0.00143          0.005                    0.5 0 0.5
6.63   0.532         0.463          0.371          1.48            0.00162          0.007                    0.5 0 0.5
8.8    0.369         0.231          0.157          1.03            0.00181          0.008                    0.5 0 0.5
10.9   0.305         0.168          0.112          1.01            0.00186          0.009                    0.5 0.083 0.4
14.4   0.236         0.139          0.090          0.80            0.0017           0.010                    0.5 0.25 0.5

Peaks in that Monte Carlo, polymorph S3
spins  peak of m's variance (K)  maximum of smoothed C (K)  its height (k_B a spin)
384    5.13                      8.2                        1.33
1536   7.2                       7.11                       1.29
4320   7.51                      6.63                       1.40
peak of m's variance for 8 sets of couplings drawn from the fit's errors, each cooled through half as many temperatures, 384 spins (K): 7.06, 7.3, 8.65, 5.34, 6.02, 9.43, 10.61, 2.18
their standard deviation (K): 2.64
m at the lowest temperature (1.3 K), from the smallest cell to the largest: 0.910, 0.923, 0.921
the largest cell's strongest wavevector at the 27 temperatures below the peak: 0.5 0 0.5 at 27
its highest m there: 0.921

The lowest order after its own relaxation in r²SCAN+U+D4, polymorph S3. A supercell has its own k-mesh, so this energy doesn't compare with the primitive cell's
state         atoms  volume (Å³ an atom)  space group  E (eV)         gap (eV)  moments (μB)
lowest order  40     29.187               P-1          -153062.35542  1.104     Cu +0.45,-0.45,-0.45,+0.45 Br |m| 0.00 to 0.21



Our DFT code, the lowest of the runs with spin–orbit coupling, polymorph S3. Fully relativistic potentials give this energy a zero of its own.
  R²SCAN+U gives a shell that isn't half full too little orbital moment, in an f shell by several times, so its orbital and total
  moments here are unreliable
Magnetization: |M| = 0.0000 μB,  M = (+0.0000, +0.0000, +0.0000) μB
E sigma→0 (E₀):  -152821.130080 eV
--- Hubbard shell moments (per corrected site; Tr N in electrons; μ in μ_B) ---
  shell 0 (Cu): Tr N=9.5622  μ_S=(+0.2966, +0.1926, -0.1879)  μ_L=(+0.0064, +0.0046, -0.0021)  μ=(+0.3030, +0.1973, -0.1901)
  shell 1 (Cu): Tr N=9.5621  μ_S=(-0.2966, -0.1926, +0.1879)  μ_L=(-0.0064, -0.0046, +0.0022)  μ=(-0.3031, -0.1972, +0.1901)
  shell 2 (Cu): Tr N=9.5622  μ_S=(-0.2966, -0.1926, +0.1879)  μ_L=(-0.0064, -0.0046, +0.0021)  μ=(-0.3030, -0.1973, +0.1901)
  shell 3 (Cu): Tr N=9.5621  μ_S=(+0.2966, +0.1926, -0.1879)  μ_L=(+0.0064, +0.0046, -0.0022)  μ=(+0.3031, +0.1972, -0.1901)



Our DFT code, high-frequency dielectric tensor by linear response in HSE06, polymorph S3, and the hybrid's share of exact exchange
  3.747    0.127   -0.108
  0.127    3.844   -0.283
 -0.108   -0.283    4.188
3 / trace = 3 / 11.779 = 0.255
Our DFT code warned that the k-mesh looks too coarse for this response.

On the structure relaxed in r2SCAN+EpsX+D4, polymorph S3 (40 atoms, P-1, 28.92 Å³ an atom). The gaps are between the points of a coarse k-mesh, and so are upper limits
method and order                E (eV)         gap (eV)  net moment (μB)  moments (μB)
r2SCAN+EpsX+D4, lowest order    -153031.81333  3.527     0.0              Cu +0.61,-0.61,-0.61,+0.61 Br |m| 0.00 to 0.16
r2SCAN+EpsX+D4, parallel spins  -153031.81024  3.385     4.0              Cu +0.61,+0.61,+0.61,+0.61 Br |m| 0.00 to 0.16
HSE06+D4, lowest order          -152775.35507  2.251     0.0              Cu +0.55,-0.55,-0.55,+0.55 Br |m| 0.00 to 0.18

The lowest order's own cell after that relaxation, and its moments over 0.3 μB, polymorph S3
a =  -3.2926  -9.1220   0.0272  (Å; length 9.698)
b =   4.2067  -2.4742   9.8307  (Å; length 10.975)
c = -12.9143   0.0093  -0.0157  (Å; length 12.914)
element  fractional position   moment (μB)
Cu       0.9818 0.3409 0.4097  +0.61
Cu       0.0178 0.6584 0.0898  -0.61
Cu       0.9818 0.3409 0.9097  -0.61
Cu       0.0178 0.6584 0.5898  +0.61

Starting structure, polymorph S5, as r²SCAN+rVV10 relaxed it
atoms  volume (Å³ an atom)
60     31.011

Our DFT code, linear response in r²SCAN+U, polymorph S5, in a first state, with U in = Cu 4.0 eV, cell repeated 1×1×1
Crystal: 60 atoms, lattice volume = 1860.645 Å³
Cu (atom 6 and its equivalents): n₀ = 9.5426, χ₀ = -0.1274 eV⁻¹, χ = -0.0876 eV⁻¹, U = 3.573 eV
Cu (atom 7 and its equivalents): n₀ = 9.5432, χ₀ = -0.1276 eV⁻¹, χ = -0.0876 eV⁻¹, U = 3.576 eV
Cu (atom 8 and its equivalents): n₀ = 9.5422, χ₀ = -0.1276 eV⁻¹, χ = -0.0877 eV⁻¹, U = 3.572 eV
Cu (atom 9 and its equivalents): n₀ = 9.5417, χ₀ = -0.1265 eV⁻¹, χ = -0.0872 eV⁻¹, U = 3.560 eV
Cu (atom 10 and its equivalents): n₀ = 9.5423, χ₀ = -0.1266 eV⁻¹, χ = -0.0871 eV⁻¹, U = 3.581 eV
Cu (atom 11 and its equivalents): n₀ = 9.5412, χ₀ = -0.1266 eV⁻¹, χ = -0.0873 eV⁻¹, U = 3.559 eV

Our DFT code, linear response in r²SCAN+U, polymorph S5, in the lowest state of the search below, with U in = Cu 3.57 eV, cell repeated 1×1×1
Crystal: 60 atoms, lattice volume = 1860.645 Å³
Cu (atom 6 and its equivalents): n₀ = 9.5382, χ₀ = -0.1280 eV⁻¹, χ = -0.0881 eV⁻¹, U = 3.533 eV
Cu (atom 7 and its equivalents): n₀ = 9.5388, χ₀ = -0.1282 eV⁻¹, χ = -0.0882 eV⁻¹, U = 3.535 eV
Cu (atom 8 and its equivalents): n₀ = 9.5378, χ₀ = -0.1282 eV⁻¹, χ = -0.0882 eV⁻¹, U = 3.538 eV
Cu (atom 9 and its equivalents): n₀ = 9.5373, χ₀ = -0.1271 eV⁻¹, χ = -0.0878 eV⁻¹, U = 3.524 eV
Cu (atom 10 and its equivalents): n₀ = 9.5379, χ₀ = -0.1272 eV⁻¹, χ = -0.0877 eV⁻¹, U = 3.540 eV
Cu (atom 11 and its equivalents): n₀ = 9.5369, χ₀ = -0.1271 eV⁻¹, χ = -0.0878 eV⁻¹, U = 3.523 eV

U by element, polymorph S5. The U used comes from the state before the last search, as the mean over that element's sites, and the last column is how far it moves when recalculated in that search's lowest state
element  U used (eV)  from             change (eV)
Cu       3.57         linear response  -0.04

Occupation-matrix control in r²SCAN+U, polymorph S5, Cu with 9 electrons: 5 of 5 starts converged (the shell has 5 high-spin fillings), and the lowest 5 are listed
start                                  above lowest (eV an ion)  gap (eV)  moments (μB)
↑ z2 xz yz x2-y2 xy, ↓ z2 xz yz x2-y2  0.0000                    0.91      Cu |m| 0.46 to 0.47 Br |m| 0.00 to 0.18
↑ z2 xz yz x2-y2 xy, ↓ z2 xz yz xy     0.0146                    0.56      Cu |m| 0.47 to 0.48 Br |m| 0.00 to 0.19
↑ z2 xz yz x2-y2 xy, ↓ xz yz x2-y2 xy  0.0146                    0.56      Cu |m| 0.47 to 0.48 Br |m| 0.00 to 0.19
↑ z2 xz yz x2-y2 xy, ↓ z2 yz x2-y2 xy  0.0146                    0.56      Cu |m| 0.47 to 0.48 Br |m| 0.00 to 0.19
↑ z2 xz yz x2-y2 xy, ↓ z2 xz x2-y2 xy  0.0146                    0.56      Cu |m| 0.47 to 0.48 Br |m| 0.00 to 0.19

Our DFT code, U-ramping in r²SCAN+U, polymorph S5 (some columns)
ramp step   1: up U = 0.0000 eV  F+E_penalty+E_count = -229591.32338389 eV  (n_scf = 39, accepted)
ramp step   2: up U = 0.2500 eV  F+E_penalty+E_count = -229591.10951207 eV  (n_scf = 9, accepted)
ramp step   3: up U = 0.5000 eV  F+E_penalty+E_count = -229590.89625830 eV  (n_scf = 9, accepted)
ramp step   4: up U = 1.0000 eV  F+E_penalty+E_count = -229590.47154481 eV  (n_scf = 11, accepted)
ramp step   5: up U = 1.5000 eV  F+E_penalty+E_count = -229590.04914135 eV  (n_scf = 11, accepted)
ramp step   6: up U = 2.2500 eV  F+E_penalty+E_count = -229589.41971077 eV  (n_scf = 11, accepted)
ramp step   7: up U = 3.0000 eV  F+E_penalty+E_count = -229588.79517305 eV  (n_scf = 11, accepted)
ramp step   8: up U = 3.5700 eV  F+E_penalty+E_count = -229588.32378931 eV  (n_scf = 11, accepted)

The routes to the ground state at that U, polymorph S5. Each is named for its start, which the run is free to leave. The fillings tried have the nominal charge's count of electrons, or one within an electron of it. Where none of them beat the state that the search began with, an element's lowest filling is that state's
route                          E (eV)         gap (eV)  moments (μB)
lowest of all                  -229588.41132  0.911     Cu +0.46,+0.46,-0.47,-0.46,-0.46,-0.47 Br |m| 0.00 to 0.18
each element's lowest filling  -229588.32378  0.559     Cu +0.47,+0.47,+0.47,+0.47,+0.47,+0.47 Br |m| 0.00 to 0.19
Our code's search              -229588.41132  0.911     Cu +0.46,+0.46,-0.47,-0.46,-0.46,-0.47 Br |m| 0.00 to 0.18
U-ramping                      -229588.32379  0.561     Cu +0.47,+0.47,+0.47,+0.47,+0.47,+0.48 Br |m| 0.00 to 0.19

The state that goes on, after relaxation of the cell and atoms in r²SCAN+U+D4, polymorph S5
state      atoms  volume (Å³ an atom)  space group  E (eV)         gap (eV)  moments (μB)
filling 1  60     31.577               P1           -229593.82544  0.565     Cu +0.47,+0.47,+0.48,+0.48,+0.47,+0.48 Br |m| 0.00 to 0.19

The primitive cell to which the supercells and wavevectors below refer, and its spins, polymorph S5
a =   4.2633   0.0071   0.0041  (Å; length 4.263)
b =  -0.7560  18.6867  -0.0328  (Å; length 18.702)
c =  -0.7463  -5.5002  23.7885  (Å; length 24.427)
element  fractional position   moment (μB)
Cu       0.6403 0.8716 0.5042  +0.47
Cu       0.3063 0.0382 0.5021  +0.47
Cu       0.9599 0.2035 0.5006  +0.47
Cu       0.6341 0.3715 0.5023  +0.48
Cu       0.3058 0.5390 0.5047  +0.47
Cu       0.9844 0.7070 0.5057  +0.48

Collinear spin orders in r²SCAN+U, polymorph S5: the lowest 14 of 32, each against parallel spins in its own supercell (rows of the matrix on the primitive cell)
supercell    spins         above parallel (meV a primitive cell)  gap (eV)
100/011/002  uuudduddduud  -132.471                               1.03
101/011/002  dduddduuduuu  -132.250                               1.03
100/011/002  uduudddudduu  -124.632                               1.02
101/011/002  udddudduuudu  -124.431                               1.02
100/010/001  uuuddu        -97.563                                0.93
101/010/002  uuduuudduddd  -97.526                                0.94
100/010/001  uuuddd        -95.768                                0.95
100/010/001  uuuudd        -92.875                                0.94
101/010/002  uuuuuudddddd  -91.370                                0.95
101/010/002  uuuuuudddddu  -88.652                                0.92
101/010/002  uuuuuddddddu  -85.794                                0.93
100/010/001  uudddd        -85.588                                0.92
101/010/002  uuudddddduuu  -54.560                                0.90
100/010/001  uuduud        -54.327                                0.89

The order that is called the lowest from here on, polymorph S5
uuudduddduud in 100/011/002

Heisenberg fit, E = −Σ J s·s′ over pairs of unit spins within 13.5 Å, polymorph S5: 32 orders, rms energy 76.163 meV, rms miss of an order that is left out 4.014 meV
pair   distance (Å)  pairs a cell  J (meV)         error (meV)
Cu–Cu  3.47–3.49     6             8.866           2.316
Cu–Cu  4.09–4.26     12            0.305           0.149
Cu–Cu  6.31–6.37     6             -0.002          0.686
Cu–Cu  6.55–6.63     6             -0.208          0.433
Cu–Cu  6.94–6.97     6             -13.591         1.283
Cu–Cu  7.59–7.70     6             not determined
Cu–Cu  8.23–8.33     6             not determined
Cu–Cu  8.53–8.53     6             not determined
Cu–Cu  9.32–9.39     6             not determined
Cu–Cu  9.60–9.67     6             not determined
Cu–Cu  10.05–10.20   6             not determined
Cu–Cu  10.41–10.59   12            not determined
Cu–Cu  11.48–11.67   9             not determined
Cu–Cu  11.69–11.72   3             not determined
Cu–Cu  12.32–12.50   6             not determined
Cu–Cu  12.59–12.79   18            -0.197          0.098
Cu–Cu  12.86–12.94   6             not determined
Cu–Cu  13.13–13.22   6             not determined

Our DFT code, HSE06, polymorph S5, the lowest order, run in supercell 100/011/002
Crystal: 120 atoms, lattice volume = 3789.234 Å³
Magnetization: 0.0000 μB (510.0000 up, 510.0000 down)
Absolute magnetization: 12.2558 μB (∫|ρ↑−ρ↓|, with the PAW one-centre terms)
E sigma→0 (E₀):  -458298.807699 eV

Our DFT code, HSE06, polymorph S5, a rival (uduudddudduu in 100/011/002), run in supercell 100/011/002
Crystal: 120 atoms, lattice volume = 3789.234 Å³
Magnetization: 0.0000 μB (510.0000 up, 510.0000 down)
Absolute magnetization: 12.2347 μB (∫|ρ↑−ρ↓|, with the PAW one-centre terms)
E sigma→0 (E₀):  -458298.796243 eV

That rival above the lowest order, polymorph S5. It is the closest among the orders that fit one supercell with the lowest, kept their moments before the hybrid and differ from it in the fitted pairs' alignments. The hybrid's difference is rounded to a hundredth of a meV
functional  meV a primitive cell
r²SCAN+U    7.839
HSE06       5.730
other orders that lie below that rival in r²SCAN+U and weren't run in HSE06: 1, the nearest within 0.221 meV of the lowest

Classical Monte Carlo on the fitted couplings, without anisotropy, polymorph S5. Those that aren't determined keep the damped fit's own values. The order parameter m is the root of the spins' share in their strongest wavevector, and the other columns are the largest cell's. χ is from the net moment's mean square with nothing subtracted, so in a cell with a net moment it grows with the cell
T (K)  m, 288 spins  m, 1536 spins  m, 3456 spins  C (k_B a spin)  χ (μB/T a spin)  net moment / saturation  wavevector
4.05   0.772         0.580          0.646          1.03            0.000178         0.002                    0.083 0.833 0.75
5      0.795         0.649          0.654          1.04            0.000206         0.002                    0.083 0.833 0.25
6.64   0.766         0.634          0.601          1.08            0.000177         0.002                    0.083 0.833 0
8.81   0.699         0.633          0.606          0.97            0.000169         0.003                    0.083 0.833 0.5
10.9   0.740         0.597          0.670          0.78            0.000175         0.003                    0.083 0.833 0.5
14.5   0.758         0.520          0.539          1.12            0.00018          0.004                    0.083 0.833 0
19.2   0.660         0.561          0.556          1.18            0.000193         0.004                    0.083 0.833 0.25
23.7   0.596         0.509          0.580          1.02            0.000189         0.005                    0.083 0.833 0.5
31.5   0.430         0.476          0.501          1.06            0.000192         0.005                    0.083 0.833 0.5
41.8   0.351         0.330          0.299          1.46            0.00024          0.007                    0.083 0.833 0.75
51.7   0.311         0.202          0.141          1.14            0.000214         0.007                    0.083 0.833 0
68.6   0.281         0.146          0.104          0.72            0.000239         0.009                    0.083 0.833 0.75
84.8   0.269         0.133          0.093          0.60            0.000249         0.010                    0.083 0.833 0.5

Peaks in that Monte Carlo, polymorph S5
spins  peak of m's variance (K)  maximum of smoothed C (K)  its height (k_B a spin)
288    21.93                     31.5                       1.37
1536   11.6                      41.8                       1.55
3456   7.72                      38.9                       1.56
peak of m's variance for 8 sets of couplings drawn from the fit's errors, each cooled through half as many temperatures, 288 spins (K): 4.98, 8.88, 18.22, 22.37, 33.9, 8.85, 22.83, 24.02
their standard deviation (K): 9.77
m at the lowest temperature (2 K), from the smallest cell to the largest: 0.736, 0.555, 0.598
the largest cell's strongest wavevector at the 12 temperatures below the peak: 0.083 0.833 0.25 at 5; 0.083 0.833 0 at 4; 0.083 0.833 0.75 at 3
its highest m there: 0.734
m stays large well above the peak of its variance, so that peak may lie below the temperature at which the order is lost

The lowest order after its own relaxation in r²SCAN+U+D4, polymorph S5. A supercell has its own k-mesh, so this energy doesn't compare with the primitive cell's
state         atoms  volume (Å³ an atom)  space group  E (eV)         gap (eV)  moments (μB)
lowest order  120    31.607               P1           -459187.92425  1.045     Cu |m| 0.46 to 0.46 Br |m| 0.00 to 0.17


Our DFT code, the lowest of the runs with spin–orbit coupling, polymorph S5. Fully relativistic potentials give this energy a zero of its own.
  R²SCAN+U gives a shell that isn't half full too little orbital moment, in an f shell by several times, so its orbital and total
  moments here are unreliable
Magnetization: |M| = 0.0000 μB,  M = (-0.0000, -0.0000, -0.0000) μB
E sigma→0 (E₀):  -458465.112654 eV
--- Hubbard shell moments (per corrected site; Tr N in electrons; μ in μ_B) ---
  shell 0 (Cu): Tr N=9.5506  μ_S=(+0.0433, -0.3616, +0.1880)  μ_L=(-0.0007, -0.0071, +0.0032)  μ=(+0.0426, -0.3687, +0.1912)
  shell 1 (Cu): Tr N=9.5509  μ_S=(+0.0432, -0.3615, +0.1879)  μ_L=(-0.0015, -0.0077, +0.0029)  μ=(+0.0417, -0.3692, +0.1908)
  shell 2 (Cu): Tr N=9.5507  μ_S=(+0.0433, -0.3616, +0.1881)  μ_L=(-0.0003, -0.0072, +0.0035)  μ=(+0.0430, -0.3688, +0.1916)
  shell 3 (Cu): Tr N=9.5510  μ_S=(-0.0433, +0.3608, -0.1877)  μ_L=(-0.0008, +0.0063, -0.0041)  μ=(-0.0442, +0.3670, -0.1919)
  shell 4 (Cu): Tr N=9.5516  μ_S=(-0.0432, +0.3599, -0.1872)  μ_L=(+0.0002, +0.0067, -0.0035)  μ=(-0.0430, +0.3667, -0.1906)
  (the other shells' lines are left out)



Our DFT code, high-frequency dielectric tensor by linear response in HSE06, polymorph S5, and the hybrid's share of exact exchange
  3.509   -0.225   -0.135
 -0.225    3.854   -0.049
 -0.135   -0.049    3.351
3 / trace = 3 / 10.714 = 0.28
Our DFT code warned that the k-mesh looks too coarse for this response.

On the structure relaxed in r2SCAN+EpsX+D4, polymorph S5 (120 atoms, P1, 31.304 Å³ an atom). The gaps are between the points of a coarse k-mesh, and so are upper limits
method and order                E (eV)         gap (eV)  net moment (μB)  moments (μB)
r2SCAN+EpsX+D4, lowest order    -459086.3768   3.379     0.0              Cu |m| 0.63 to 0.63 Br |m| 0.00 to 0.14
r2SCAN+EpsX+D4, parallel spins  -459086.31146  3.165     12.0             Cu |m| 0.63 to 0.63 Br |m| 0.00 to 0.14
HSE06+D4, lowest order          -458325.45453  2.006     0.0              Cu |m| 0.55 to 0.55 Br |m| 0.00 to 0.16

The lowest order's own cell after that relaxation, and its moments over 0.3 μB, polymorph S5
a =   4.2686   0.0153   0.0017  (Å; length 4.269)
b =  -1.4918  13.1474  23.6860  (Å; length 27.131)
c =  -0.0508 -24.0018  23.6850  (Å; length 33.720)
element  fractional position   moment (μB)
Cu       0.6395 0.6883 0.8163  +0.63
Cu       0.3008 0.2704 0.2319  +0.63
Cu       0.9586 0.3522 0.1487  +0.63
Cu       0.6300 0.4372 0.0652  -0.63
Cu       0.3042 0.5219 0.9829  -0.63
Cu       0.9789 0.6065 0.8992  +0.63
Cu       0.6395 0.1883 0.3163  -0.63
Cu       0.3008 0.7704 0.7319  -0.63
Cu       0.9586 0.8522 0.6487  -0.63
Cu       0.6300 0.9372 0.5652  +0.63
Cu       0.3042 0.0219 0.4829  +0.63
Cu       0.9789 0.1065 0.3992  -0.63

Starting structure, polymorph S50, as r²SCAN+rVV10 relaxed it
atoms  volume (Å³ an atom)
40     30.442

Our DFT code, linear response in r²SCAN+U, polymorph S50, in a first state, with U in = Cu 4.0 eV, cell repeated 2×1×1
Crystal: 80 atoms, lattice volume = 2435.376 Å³
Cu (atom 4 and its equivalents): n₀ = 9.5436, χ₀ = -0.1311 eV⁻¹, χ = -0.0890 eV⁻¹, U = 3.609 eV
Cu (atom 5 and its equivalents): n₀ = 9.5444, χ₀ = -0.1315 eV⁻¹, χ = -0.0892 eV⁻¹, U = 3.615 eV
Cu (atom 6 and its equivalents): n₀ = 9.5442, χ₀ = -0.1310 eV⁻¹, χ = -0.0890 eV⁻¹, U = 3.605 eV
Cu (atom 7 and its equivalents): n₀ = 9.5452, χ₀ = -0.1308 eV⁻¹, χ = -0.0888 eV⁻¹, U = 3.618 eV

Our DFT code, linear response in r²SCAN+U, polymorph S50, in the lowest state of the search below, with U in = Cu 3.61 eV, cell repeated 2×1×1
Crystal: 80 atoms, lattice volume = 2435.376 Å³
Cu (atom 4 and its equivalents): n₀ = 9.5395, χ₀ = -0.1316 eV⁻¹, χ = -0.0895 eV⁻¹, U = 3.572 eV
Cu (atom 5 and its equivalents): n₀ = 9.5403, χ₀ = -0.1321 eV⁻¹, χ = -0.0897 eV⁻¹, U = 3.578 eV
Cu (atom 6 and its equivalents): n₀ = 9.5401, χ₀ = -0.1315 eV⁻¹, χ = -0.0895 eV⁻¹, U = 3.568 eV
Cu (atom 7 and its equivalents): n₀ = 9.5410, χ₀ = -0.1313 eV⁻¹, χ = -0.0893 eV⁻¹, U = 3.581 eV

U by element, polymorph S50. The U used comes from the state before the last search, as the mean over that element's sites, and the last column is how far it moves when recalculated in that search's lowest state
element  U used (eV)  from             change (eV)
Cu       3.61         linear response  -0.04

Occupation-matrix control in r²SCAN+U, polymorph S50, Cu with 9 electrons: 5 of 5 starts converged (the shell has 5 high-spin fillings), and the lowest 5 are listed
start                                  above lowest (eV an ion)  gap (eV)  moments (μB)
↑ z2 xz yz x2-y2 xy, ↓ z2 xz x2-y2 xy  0.0000                    0.78      Cu |m| 0.46 to 0.48 Br |m| 0.00 to 0.18
↑ z2 xz yz x2-y2 xy, ↓ z2 xz yz xy     0.0033                    0.62      Cu |m| 0.47 to 0.47 Br |m| 0.00 to 0.19
↑ z2 xz yz x2-y2 xy, ↓ xz yz x2-y2 xy  0.0033                    0.62      Cu |m| 0.47 to 0.47 Br |m| 0.00 to 0.19
↑ z2 xz yz x2-y2 xy, ↓ z2 xz yz x2-y2  0.0033                    0.62      Cu |m| 0.47 to 0.47 Br |m| 0.00 to 0.19
↑ z2 xz yz x2-y2 xy, ↓ z2 yz x2-y2 xy  0.0760                    0.00      Cu |m| 0.01 to 0.47 Br |m| 0.00 to 0.17

Our DFT code, U-ramping in r²SCAN+U, polymorph S50 (some columns)
ramp step   1: up U = 0.0000 eV  F+E_penalty+E_count = -153060.49236852 eV  (n_scf = 29, accepted)
ramp step   2: up U = 0.2500 eV  F+E_penalty+E_count = -153060.35050132 eV  (n_scf = 9, accepted)
ramp step   3: up U = 0.5000 eV  F+E_penalty+E_count = -153060.20904484 eV  (n_scf = 9, accepted)
ramp step   4: up U = 1.0000 eV  F+E_penalty+E_count = -153059.92731987 eV  (n_scf = 9, accepted)
ramp step   5: up U = 1.5000 eV  F+E_penalty+E_count = -153059.64712011 eV  (n_scf = 9, accepted)
ramp step   6: up U = 2.2500 eV  F+E_penalty+E_count = -153059.22957229 eV  (n_scf = 11, accepted)
ramp step   7: up U = 3.0000 eV  F+E_penalty+E_count = -153058.81525338 eV  (n_scf = 11, accepted)
ramp step   8: up U = 3.6100 eV  F+E_penalty+E_count = -153058.48066047 eV  (n_scf = 11, accepted)

The routes to the ground state at that U, polymorph S50. Each is named for its start, which the run is free to leave. The fillings tried have the nominal charge's count of electrons, or one within an electron of it. Where none of them beat the state that the search began with, an element's lowest filling is that state's
route                          E (eV)         gap (eV)  moments (μB)
lowest of all                  -153058.49382  0.777     Cu +0.48,+0.46,+0.48,-0.46 Br |m| 0.00 to 0.18
each element's lowest filling  -153058.48065  0.622     Cu +0.47,+0.47,+0.47,+0.47 Br |m| 0.00 to 0.19
Our code's search              -153058.12906  0.286     Cu -0.00,+0.47,+0.00,-0.46
U-ramping                      -153058.48066  0.621     Cu +0.47,+0.47,+0.47,+0.47 Br |m| 0.00 to 0.19

The state that goes on, after relaxation of the cell and atoms in r²SCAN+U+D4, polymorph S50
state      atoms  volume (Å³ an atom)  space group  E (eV)         gap (eV)  moments (μB)
filling 1  40     31.67                P1           -153062.41473  0.606     Cu +0.48,+0.47,+0.47,+0.47 Br |m| 0.00 to 0.19

The primitive cell to which the supercells and wavevectors below refer, and its spins, polymorph S50
a =   4.2196   0.0006  -0.0130  (Å; length 4.220)
b =   1.5676  12.2574  -0.0092  (Å; length 12.357)
c =   0.9278   1.7646  24.4898  (Å; length 24.571)
element  fractional position   moment (μB)
Cu       0.9602 0.2049 0.9935  +0.47
Cu       0.4557 0.4531 0.9957  +0.47
Cu       0.9515 0.7033 0.9958  +0.47
Cu       0.4587 0.9538 0.9947  +0.47

Collinear spin orders in r²SCAN+U, polymorph S50: the lowest 14 of 29, each against parallel spins in its own supercell (rows of the matrix on the primitive cell)
supercell    spins     above parallel (meV a primitive cell)  gap (eV)
100/011/002  dduudduu  -68.436                                1.15
100/011/002  dduudduu  -68.436                                1.15
100/011/002  dduudduu  -68.436                                1.15
100/011/002  dduudduu  -68.436                                1.15
100/011/002  dduudduu  -68.436                                1.15
101/010/002  uuuudddd  -68.306                                1.13
100/010/001  uudd      -68.122                                1.14
101/010/002  ddduuduu  -62.852                                1.12
100/011/002  udduuddu  -57.510                                1.12
101/010/002  dddudduu  -41.530                                0.76
101/010/002  ddddduuu  -41.500                                0.77
100/011/002  ddudduuu  -41.245                                0.99
100/011/002  ddduuduu  -40.716                                0.99
101/011/002  dddduuuu  -36.487                                0.97
